# Thermal expansion and heat capacity: Si3SnHgSe9, polymorph F2

The nominal charges in Si3SnHgSe9 are Si +4, Sn +4, Hg +2 and Se -2.

Thermal expansion and heat capacity of polymorph F2, from harmonic phonons in the learned potential
Polymorph F2 is an ensemble of orderings, and the values are those of ordering F2-1 (P1, 28 atoms) alone. It stands for 92% of the weight at 300 K, which is its own and that of any other orderings that weren't calculated and are assigned to it. It is periodic, so disorder among the sites isn't included.
| At 300 K | Value | Error bar | The bar covers |
| --- | --- | --- | --- |
| Volume expansion, first order (10⁻⁶/K) | 47.7 | ±7.7 | supercell, mesh and strain |
| Grüneisen parameter, αBV/Cv | 0.70 | ±0.11 | supercell, mesh and strain |
| Cp (J/(K mol of atoms)) | 22.89 | ±0.10 | supercell, mesh and strain; the expansion's bar |
| Vibrational entropy (J/(K mol of atoms)) | 36.89 | ±0.01 | supercell, mesh and strain |
| Static bulk modulus (GPa) | 20.8 | ±0.1 | supercell, mesh and strain |
| Cp (J/(g K)) | 0.288 | ±0.001 | supercell, mesh and strain; the expansion's bar |
| Debye temperature of the hot limit, from the mean square frequency (K) | 438 | not calculated | nothing |

Linear expansion of ordering F2-1 at 300 K, to first order (10⁻⁶/K)
| Run | Along a | Along b | Along c | Least principal value | Middle | Greatest |
| --- | --- | --- | --- | --- | --- | --- |
| Main | 11.7 | 15.5 | 21.1 | 9.2 | 14.2 | 24.3 |
| Repeated with other settings | 15.6 | 20.6 | 21.2 | 7.9 | 20.2 | 27.4 |

Against temperature
| T (K) | Volume expansion, first order (10⁻⁶/K) | Volume expansion, quasi-harmonic over volume (10⁻⁶/K) | Cp, first order (J/(g K)) | Bulk modulus, quasi-harmonic over volume (GPa) |
| --- | --- | --- | --- | --- |
| 100 | 44.6 | none | 0.194 | none |
| 200 | 47.1 | none | 0.261 | none |
| 300 | 47.7 | none | 0.288 | none |
| 400 | 48.0 | none | 0.300 | none |
| 600 | 48.1 | none | 0.311 | none |
| 900 | 48.2 | none | 0.318 | none |

Sources of the error bar on the first-order volume expansion of ordering F2-1, added in quadrature
| Source | Arithmetic | Change (10⁻⁶/K) |
| --- | --- | --- |
| supercell, mesh and strain | 55.42 − 47.74 | 7.68 |

Limits and warnings
Ordering F2-5's thermal expansion couldn't be calculated. To first order, warming to 300 K would strain it by 1.3% in the mean and 3.6% along one direction, and that theory is used only up to 1.7% and 3%. On the 12×6×4 mesh that gives the expansion, which can miss softer modes between its points, its lowest interpolated branch reaches 0.38i THz, and so soft a branch can make the strains from warming far too large.
No bar covers anharmonicity beyond the quasi-harmonic level or the functional's error.
For ordering F2-1 the route over volume gave too little to compare with, so the expansion's bar lacks the two theories' difference, which may be its largest part.
With the force constants interpolated between the supercell's own wave vectors, ordering F2-1 has imaginary modes down to 0.47i THz, which are left out of any sum that meets them. At q = (5/37, 2/37, 10/37) in the conventional cell's reciprocal axes, interpolation gives 0.47i THz, and a supercell that holds that wave vector gives 0.38 THz. So that mode is an artefact of the interpolation. False softness tends to overstate the atoms' thermal motion, and makes other values that hang on the lowest modes less sure.
For Hg in ordering F2-1 45% of the rms force isn't harmonic at 300 K, so that element's motion is rough from there.
No separate long-range electric term is added to the phonons, so the splitting of longitudinal from transverse optical modes is missing at Γ and rough near it.
Values above room temperature assume that the phase survives.

Wall time and hardware
The relaxation and the phonons at rest, under strain and at each volume, with their tests, in the learned potential, for ordering F2-1 (28 atoms in the cell): 52 s on one H100 and 20 CPU cores, both shared with up to five other calculations.
The relaxation and the phonons at rest, under strain and at each volume, with their tests, in the learned potential, for ordering F2-5 (56 atoms in the cell): 82 s on one H100 and 20 CPU cores, both shared with up to five other calculations.
